# Thermal expansion and heat capacity: Ba5VSe4N2, polymorph S4

The nominal charges in Ba5VSe4N2 are Ba +2, V +4, Se -2 and N -3.

Thermal expansion and heat capacity of polymorph S4, from harmonic phonons in the learned potential
| At 300 K | Value | Error bar | The bar covers |
| --- | --- | --- | --- |
| Volume expansion, first order (10⁻⁶/K) | 36.2 | ±2.1 | supercell, mesh and strain; the two theories |
| Volume expansion, quasi-harmonic over volume (10⁻⁶/K) | 38.2 | ±2.1 | the two theories; the fit's range |
| Grüneisen parameter, αBV/Cv | 1.28 | ±0.07 | supercell, mesh and strain; the two theories |
| Cp (J/(K mol of atoms)) | 23.44 | ±0.04 | supercell, mesh and strain; the expansion's bar |
| Vibrational entropy (J/(K mol of atoms)) | 38.50 | ±0.01 | supercell, mesh and strain |
| Static bulk modulus (GPa) | 46.6 | ±0.1 | supercell, mesh and strain |
| Bulk modulus, quasi-harmonic over volume (GPa) | 43.8 | ±0.1 | the fit's range |
| Cp (J/(g K)) | 0.260 | ±0.001 | supercell, mesh and strain; the expansion's bar |
| Debye temperature of the hot limit, from the mean square frequency (K) | 419 | not calculated | nothing |

Linear expansion of S4 at 300 K, to first order (10⁻⁶/K)
| Run | Along a | Along b | Along c | Least principal value | Middle | Greatest |
| --- | --- | --- | --- | --- | --- | --- |
| Main | 9.7 | 9.8 | 16.9 | 9.2 | 9.8 | 17.2 |
| Repeated with other settings | 9.7 | 9.5 | 16.9 | 9.2 | 9.5 | 17.2 |

Against temperature
| T (K) | Volume expansion, first order (10⁻⁶/K) | Volume expansion, quasi-harmonic over volume (10⁻⁶/K) | Cp, first order (J/(g K)) | Bulk modulus, quasi-harmonic over volume (GPa) |
| --- | --- | --- | --- | --- |
| 100 | 28.4 | 28.8 | 0.194 | 45.5 |
| 200 | 34.4 | 35.6 | 0.242 | 44.7 |
| 300 | 36.2 | 38.2 | 0.260 | 43.8 |
| 400 | 36.9 | 40.0 | 0.269 | 42.9 |
| 600 | 37.6 | 42.7 | 0.278 | 41.0 |
| 900 | 37.9 | 46.8 | 0.286 | 38.1 |

Sources of the error bar on the first-order volume expansion of S4, added in quadrature
| Source | Arithmetic | Change (10⁻⁶/K) |
| --- | --- | --- |
| supercell, mesh and strain | 35.97 − 36.19 | −0.22 |
| the two theories | 38.25 − 36.19 | 2.06 |

Limits and warnings
No bar covers anharmonicity beyond the quasi-harmonic level or the functional's error.
The potential has no spins, so magnetic order, its heat capacity and its coupling to the lattice are left out.
For N in S4 43% of the rms force isn't harmonic at 600 K, so that element's motion is rough from there.
No separate long-range electric term is added to the phonons, so the splitting of longitudinal from transverse optical modes is missing at Γ and rough near it.
Values above room temperature assume that the phase survives.

Wall time and hardware
The relaxation and the phonons at rest, under strain and at each volume, with their tests, in the learned potential, for S4 (48 atoms in the cell): 135 s on one H100 and 20 CPU cores, both shared with up to five other calculations.
